# Thermodynamic integration for F1-1: LiScAlPbBr9

Its self-consistent runs, the preliminary ones and those for corrections included. Energies and band edges depend on the cutoff and k-points, and different programs and functionals share no zero
| Program | Functional | Cutoff (eV) | Cell | Å³/atom | k-points | Energy (eV) | Pressure (GPa) | Largest force (eV/Å) |
| --- | --- | --- | --- | --- | --- | --- | --- | --- |
| VASP | r2scan+rvv10 | 600 | Li2Pb2Sc2Al2Br18 | 31.012 | 10 | −433.96263 | 0.003 | 0.0166 |
| VASP | r2scan+rvv10 | 600 | Li4Pb4Sc4Al4Br36 | 33.527 | 3 | −858.95352 | −0.075 | 2.1814 |
| VASP | r2scan+rvv10 | 600 | Li4Pb4Sc4Al4Br36 | 37.140 | 3 | −859.42472 | −0.916 | 3.0855 |
| VASP | r2scan+rvv10 | 600 | Li2Pb2Sc2Al2Br18 | 37.645 | 5 | −426.94875 | 0.276 | 2.6908 |
| VASP | r2scan+rvv10 | 600 | Li4Pb4Sc4Al4Br36 | 30.842 | 2 | −866.76850 | −0.048 | 1.4413 |
| VASP | r2scan+rvv10 | 600 | Li4Pb4Sc4Al4Br36 | 43.836 | 3 | −851.49765 | −0.395 | 2.6294 |
| VASP | r2scan+rvv10 | 600 | Li4Pb4Sc4Al4Br36 | 39.474 | 3 | −855.02200 | −0.042 | 2.0026 |
| VASP | r2scan+rvv10 | 600 | Li2Pb2Sc2Al2Br18 | 33.376 | 5 | −430.98662 | −0.474 | 1.6541 |
| VASP | r2scan+rvv10 | 600 | Li4Pb4Sc4Al4Br36 | 32.227 | 2 | −865.15815 | −0.212 | 1.6141 |
| VASP | r2scan+rvv10 | 600 | Li4Pb4Sc4Al4Br36 | 38.284 | 3 | −856.64457 | −0.077 | 2.2005 |
| VASP | r2scan+rvv10 | 600 | Li4Pb4Sc4Al4Br36 | 32.669 | 3 | −864.30553 | −0.276 | 1.7894 |
| VASP | r2scan+rvv10 | 600 | Li2Pb2Sc2Al2Br18 | 32.236 | 5 | −433.11362 | 0.341 | 1.7760 |
| VASP | r2scan+rvv10 | 600 | Li4Pb4Sc4Al4Br36 | 31.523 | 2 | −865.01296 | 0.068 | 1.5549 |
| VASP | r2scan+rvv10 | 600 | Li4Pb4Sc4Al4Br36 | 44.207 | 3 | −850.74860 | −0.335 | 3.7421 |
